# Tests for magnetic moments: Zr2Ti2Mn3Fe2Sn3F44

The nominal charges in Zr2Ti2Mn3Fe2Sn3F44 are Zr +4, Ti +4, Mn +4, Fe +2, Sn +4 and F -1.

Our DFT code, spin-polarised r²SCAN+U with U in eV of Fe 4.31, Mn 5.21, polymorph F2 (state F2-190), seeded moments: free atoms (some lines and columns)
Crystal: 56 atoms, lattice volume = 710.522 Å³
Starting moments: Σ|m| = 17.69 μB on 8 of 56 sites
SCF iter   1: F=-86447.213919 eV  dr2=1.59e3  M=11.762 μB ∫|m|=12.289 μB
SCF iter   2: F=-87810.782779 eV  dr2=8.22e1  M=21.000 μB ∫|m|=21.513 μB
SCF iter   8: F=-87860.480957 eV  dr2=2.48e-1  M=21.000 μB ∫|m|=21.984 μB
SCF iter  15: F=-87860.580660 eV  dr2=1.16e-5  M=21.000 μB ∫|m|=21.905 μB
SCF converged after 15 iterations
Magnetization: 21.0000 μB (248.0000 up, 227.0000 down)
Absolute magnetization: 21.9459 μB (∫|ρ↑−ρ↓|, with the PAW one-centre terms)
E sigma→0 (E₀):  -87860.580660 eV

Our DFT code, spin-polarised r²SCAN+U with U in eV of Fe 4.31, Mn 5.21, polymorph F2 (state F2-190), seeded moments: nominal charges (some lines and columns)
Crystal: 56 atoms, lattice volume = 710.522 Å³
Starting moments: Σ|m| = 16.84 μB on 8 of 56 sites
SCF iter   1: dr2=1.36e3  M=12.387 μB ∫|m|=12.803 μB
SCF iter   2: dr2=1.11e2  M=17.000 μB ∫|m|=17.308 μB
SCF iter  13: F=-87860.257944 eV  dr2=4.64e-1  M=21.000 μB ∫|m|=21.664 μB
SCF iter  24: F=-87860.580666 eV  dr2=6.99e-6  M=21.000 μB ∫|m|=21.903 μB
SCF converged after 24 iterations
Magnetization: 21.0000 μB (248.0000 up, 227.0000 down)
Absolute magnetization: 21.9440 μB (∫|ρ↑−ρ↓|, with the PAW one-centre terms)
E sigma→0 (E₀):  -87860.580666 eV

Our DFT code, spin-polarised r²SCAN+U with U in eV of Fe 4.31, Mn 5.21, polymorph F2 (state F2-190), seeded moments: last state (some lines and columns)
Crystal: 56 atoms, lattice volume = 710.522 Å³
Starting moments: Σ|m| = 19.74 μB on 7 of 56 sites
SCF iter   1: dr2=1.39e3  M=13.472 μB ∫|m|=14.285 μB
SCF iter   2: dr2=7.97e1  M=21.000 μB ∫|m|=21.343 μB
SCF iter   9: dr2=1.94e-2  M=21.000 μB ∫|m|=21.847 μB
SCF iter  16: F=-87860.580668 eV  dr2=1.12e-6  M=21.000 μB ∫|m|=21.899 μB
SCF converged after 16 iterations
Magnetization: 21.0000 μB (248.0000 up, 227.0000 down)
Absolute magnetization: 21.9402 μB (∫|ρ↑−ρ↓|, with the PAW one-centre terms)
E sigma→0 (E₀):  -87860.580668 eV

Our DFT code, spin-polarised r²SCAN+U with U in eV of Fe 3.86, Mn 5.26, polymorph F3 (state F3-1), seeded moments: free atoms (some lines and columns)
Crystal: 56 atoms, lattice volume = 732.682 Å³
Starting moments: Σ|m| = 17.65 μB on 10 of 56 sites
SCF iter   1: F=-84949.662684 eV  dr2=3.17e3  M=1.766 μB ∫|m|=3.879 μB
SCF iter   2: F=-87779.671147 eV  dr2=1.32e2  M=21.000 μB ∫|m|=21.502 μB
SCF iter   8: F=-87861.005491 eV  dr2=3.54e-1  M=21.000 μB ∫|m|=22.024 μB
SCF iter  15: F=-87861.139319 eV  dr2=1.52e-5  M=21.000 μB ∫|m|=22.008 μB
SCF converged after 15 iterations
Magnetization: 21.0000 μB (248.0000 up, 227.0000 down)
Absolute magnetization: 22.0512 μB (∫|ρ↑−ρ↓|, with the PAW one-centre terms)
E sigma→0 (E₀):  -87861.139319 eV

Our DFT code, spin-polarised r²SCAN+U with U in eV of Fe 3.86, Mn 5.26, polymorph F3 (state F3-1), seeded moments: nominal charges (some lines and columns)
Crystal: 56 atoms, lattice volume = 732.682 Å³
Starting moments: Σ|m| = 16.8 μB on 10 of 56 sites
SCF iter   1: dr2=3.07e3  M=1.825 μB ∫|m|=3.873 μB
SCF iter   2: dr2=1.82e2  M=18.297 μB ∫|m|=18.557 μB
SCF iter  13: F=-87860.417572 eV  dr2=1.33e0  M=21.000 μB ∫|m|=21.884 μB
SCF iter  25: F=-87861.139313 eV  dr2=5.04e-6  M=21.000 μB ∫|m|=22.010 μB
SCF converged after 25 iterations
Magnetization: 21.0000 μB (248.0000 up, 227.0000 down)
Absolute magnetization: 22.0534 μB (∫|ρ↑−ρ↓|, with the PAW one-centre terms)
E sigma→0 (E₀):  -87861.139313 eV

Our DFT code, spin-polarised r²SCAN+U with U in eV of Fe 3.86, Mn 5.26, polymorph F3 (state F3-1), seeded moments: last state (some lines and columns)
Crystal: 56 atoms, lattice volume = 732.682 Å³
Starting moments: Σ|m| = 19.56 μB on 6 of 56 sites
SCF iter   1: dr2=3.14e3  M=1.675 μB ∫|m|=3.858 μB
SCF iter   2: dr2=1.37e2  M=21.000 μB ∫|m|=21.300 μB
SCF iter   8: dr2=2.92e-2  M=21.000 μB ∫|m|=21.928 μB
SCF iter  15: F=-87861.139309 eV  dr2=6.98e-6  M=21.000 μB ∫|m|=21.997 μB
SCF converged after 15 iterations
Magnetization: 21.0000 μB (248.0000 up, 227.0000 down)
Absolute magnetization: 22.0402 μB (∫|ρ↑−ρ↓|, with the PAW one-centre terms)
E sigma→0 (E₀):  -87861.139309 eV
